# Optical properties: YbTi6CoSbAuF36, polymorph F2

The nominal charges in YbTi6CoSbAuF36 are Yb +3, Ti +4, Co +3, Sb +3, Au +3 and F -1.

Optical properties of YbTi6CoSbAuF36 in polymorph F2
Structure: F2-1 (P1), 46 atoms, standing for 100% of the weight at 300 K
That share includes any other orderings that were assigned to it
Spins: collinear, with opposed sublattices, the lowest order found in this cell; U − J: Co 3.7 eV, Yb 5 eV, as calculated in VASP for this composition (for Co chosen within the range tried to match half of HSE06's gap; for Yb chosen within the range tried to match HSE06's moment)
Method: independent electrons in r²SCAN+rVV10+U, shifted by 1.07 eV to HSE06's gap
Left out: excitons, local fields (not in the ±; a field response has them), transitions that need a phonon, spin–orbit coupling in the spectrum, bands over 29 eV up, transitions within an open shell
Not converged: absorption just above the edge, and so its onset and a film's efficiency


VASP, diagonal of the static dielectric tensor before the shift (principal values and birefringence use the whole tensor)
     E(ev)        X           Y           Z
    0.000000    2.584423    2.544751    2.517734

VASP, HSE06's levels at the band edges (eV)
 spin component 2
 k-point     2 :       0.3333    0.0000    0.0000
  band No.  band energies     occupation
    197      -0.7750      1.00000
    198      -0.7416      1.00000
    199       1.6260      0.00000
    200       3.0111      0.00000
 spin component 2
 k-point     3 :       0.0000    0.5000    0.0000
  band No.  band energies     occupation
    197      -0.8328      1.00000
    198      -0.7536      1.00000
    199       1.3946      0.00000
    200       3.0184      0.00000

Direct transitions in r²SCAN+rVV10+U, with oscillator strengths f along x, y, z
lowest: 1.090 eV at (0, 0.5, 0) in spin 2, (Co d 88% and F p 11%) → (Au d 65%, F p 20% and Ti d 11%), f = 0.0001, 0.0009, 0.0011
no single one among the 20 lowest at each point (from at most the 11 highest filled bands to at most the 7 lowest empty ones) has f ≥ 0.05

First and highest prominent peaks of the mean ε₂ below 12 eV
4.46 eV: 0.24, Co d → Ti d 34% and Au d → Ti d 27%
7.24 eV: 3.72, F p → Ti d 73% and F p → F p 13%
10.68 eV: 2.29, F p → Ti d 51% and F p → F p 14%

Gap within each spin, in r²SCAN+U and in HSE06, both at 500 eV on a 3×2×1 mesh plus the band edges' points, with no rVV10 (eV)
spin 1: 2.84, 4.23
spin 2: 1.10, 2.14
with every transition shifted by one spin's change, 1.38 eV: mean permittivity 2.35, mean index at 1064 nm 1.538

Colour of daylight after 10 µm (CIELAB)
after the shift: L* 91, a* 23, b* -14
with no shift: L* 92, a* -18, b* 98

Values (± is the change between k-meshes, and at least the last digit)
Gap in r²SCAN+rVV10+U (eV): 1.06
Gap in HSE06 (eV): 2.14 ± 0.01
Least direct gap after the shift (eV): 2.16 ± 0.01
Gap in HSE06 with r²SCAN+U's spin–orbit change (eV): 2.18 ± 0.01
Mean electronic permittivity after the shift: 2.39 ± 0.01
Most that the missing bands could add to it, by the sum rule: 0.59
Mean permittivity with no shift: 2.55
Mean index at 1064 nm: 1.552 ± 0.001
Birefringence at 1064 nm without local fields: 0.025 ± 0.001
Energy at which absorption first reaches 1 per µm (eV): 3.79 ± 0.01
Absorption 0.5 eV above the least direct gap (1/µm): 0.0 ± 0.1
Ideal solar efficiency of a 500 nm film (%): 0.6 ± 0.1
Solar limit of a perfect absorber with the same gap (%): 19.9 ± 0.2



Wall time and hardware
r²SCAN+rVV10+U, self-consistent (for the spectrum), in VASP at 600 eV, 46 atoms of F2-1 (P1), 8 k-points, 255 bands: 1522 s on 60 CPU cores (AMD EPYC)
r²SCAN+rVV10+U, self-consistent (for the spectrum), in VASP at 600 eV, 46 atoms of F2-1 (P1), 8 k-points, 250 bands: 121 s on 60 CPU cores (AMD EPYC)
r²SCAN+rVV10+U, dielectric function at the held density (for the spectrum), in VASP at 600 eV, 46 atoms of F2-1 (P1), 2 k-points, 400 bands: 128 s on 60 CPU cores (AMD EPYC)
r²SCAN+rVV10+U, dielectric function at the held density (for the spectrum), in VASP at 600 eV, 46 atoms of F2-1 (P1), 12 k-points, 420 bands: 805 s on 60 CPU cores (AMD EPYC)
r²SCAN+rVV10+U, dipoles at single k-points at the held density (for the spectrum), in VASP at 600 eV, 46 atoms of F2-1 (P1), 3 k-points, 300 bands: 259 s on 60 CPU cores (AMD EPYC)
r²SCAN+U, self-consistent (for HSE06's gap; the 2 passes that it took to settle the electrons), in VASP at 500 eV, 46 atoms of F2-1 (P1), 4 k-points, 248 bands: 5318 s on 16 CPU cores (Intel(R) Xeon(R) Processor)
r²SCAN+U, continued with the band edges' points (for HSE06's gap), in VASP at 500 eV, 46 atoms of F2-1 (P1), 4 k-points, 246 bands: 392 s on 16 CPU cores (Intel(R) Xeon(R) Processor)
HSE06, self-consistent from converged r²SCAN+U orbitals (for HSE06's gap), in VASP at 500 eV, 46 atoms of F2-1 (P1), 4 k-points, 224 bands: 10879 s on 16 CPU cores (Intel(R) Xeon(R) Processor)
r²SCAN+U, self-consistent (for the error bar of HSE06's gap; the 4 passes that it took to settle the electrons), in VASP at 500 eV, 46 atoms of F2-1 (P1), 2 k-points, 246 bands: 10319 s on 16 CPU cores (Intel(R) Xeon(R) Processor @ 2.80GHz)
r²SCAN+U, continued with the band edges' points (for the error bar of HSE06's gap), in VASP at 500 eV, 46 atoms of F2-1 (P1), 3 k-points, 248 bands: 387 s on 16 CPU cores (Intel(R) Xeon(R) Processor @ 2.80GHz)
HSE06, self-consistent from converged r²SCAN+U orbitals (for the error bar of HSE06's gap), in VASP at 500 eV, 46 atoms of F2-1 (P1), 3 k-points, 224 bands: 2068 s on 16 CPU cores (Intel(R) Xeon(R) Processor @ 2.80GHz)
r²SCAN+U, self-consistent (for the spin–orbit change; the 2 passes that it took to settle the electrons), in VASP at 500 eV, 46 atoms of F2-1 (P1), 2 k-points, 250 bands: 1403 s on 60 CPU cores (AMD EPYC)
r²SCAN+U, continued with the band edges' points (for the spin–orbit change), in VASP at 500 eV, 46 atoms of F2-1 (P1), 2 k-points, 255 bands: 83 s on 60 CPU cores (AMD EPYC)
Rough PBE+U steps, only to start the orbitals of spinors (for the spin–orbit change), in VASP at 500 eV, 46 atoms of F2-1 (P1), 3 k-points, 495 bands: 1660 s on 60 CPU cores (AMD EPYC)
r²SCAN+U with spin–orbit coupling, self-consistent (for the spin–orbit change; the 2 passes that it took to settle the electrons), in VASP at 500 eV, 46 atoms of F2-1 (P1), 3 k-points, 495 bands: 4479 s on 60 CPU cores (AMD EPYC)
r²SCAN+U with spin–orbit coupling, continued with the band edges' points (for the spin–orbit change), in VASP at 500 eV, 46 atoms of F2-1 (P1), 3 k-points, 495 bands: 251 s on 60 CPU cores (AMD EPYC)

Further known sources of error: the limited number of empty bands.
